# A search for the first reaction for F1-1: Sr3Sn2Mo7O28

Its self-consistent runs, the preliminary ones and those for corrections included. Energies and band edges depend on the cutoff and k-points, and different programs and functionals share no zero
| Program | Functional | Cutoff (eV) | Cell | Å³/atom | k-points | Energy (eV) | Pressure (GPa) | Largest force (eV/Å) |
| --- | --- | --- | --- | --- | --- | --- | --- | --- |
| VASP | r2scan+rvv10 (spin) | 500 | Mo8O24 | 13.628 | 8 | −418.47208 |  | 0.2303 |
| VASP | r2scan+rvv10 | 600 | Mo8O24 | 12.760 | 5 | −418.72739 | 0.097 | 0.0212 |
| VASP | r2scan+rvv10 | 600 | Mo8O24 | 12.760 | 20 | −418.75493 | 0.045 | 0.0512 |
| VASP | r2scan+rvv10 (spin) | 500 | Sn2O4 | 12.091 | 15 | −83.33456 |  | 0.0493 |
| VASP | r2scan+rvv10 | 600 | Sn2O4 | 12.034 | 12 | −83.33603 | −0.226 | 0.0032 |
| VASP | r2scan+rvv10 | 600 | Sn2O4 | 12.034 | 42 | −83.34061 | −0.148 | 0.0051 |
| VASP | r2scan+rvv10 (spin) | 500 | Sr2Mo2O8 | 14.609 | 14 | −172.21588 |  | 0.2178 |
| VASP | r2scan+rvv10 | 600 | Sr2Mo2O8 | 14.387 | 8 | −172.25520 | 0.133 | 0.0395 |
| VASP | r2scan+rvv10 | 600 | Sr2Mo2O8 | 14.387 | 44 | −172.25638 | 0.135 | 0.0398 |
| VASP | r2scan+rvv10 (spin) | 500 | Mo4O12 | 12.693 | 10 | −208.95015 |  | 0.0631 |
| VASP | r2scan+rvv10 | 600 | Mo4O12 | 12.359 | 8 | −208.99247 | −0.015 | 0.0135 |
| VASP | r2scan+rvv10 | 600 | Mo4O12 | 12.359 | 32 | −209.00027 | −0.042 | 0.0364 |
| VASP | r2scan+rvv10 | 600 | C1O2 | 650.000 | 1 | −25.19197 | −0.000 | 0.0070 |
| VASP | r2scan+rvv10 | 600 | C1O2 | 650.000 | 1 | −25.19197 | −0.000 | 0.0072 |
| VASP | r2scan+rvv10 (spin) | 500 | C4O8 | 17.268 | 4 | −101.83379 |  | 0.3835 |
| VASP | r2scan+rvv10 | 600 | C4O8 | 13.412 | 4 | −102.13509 | −0.075 | 0.0238 |
| VASP | r2scan+rvv10 | 600 | C4O8 | 13.446 | 4 | −102.13466 | −0.008 | 0.0006 |
| VASP | r2scan+rvv10 | 600 | C4O8 | 13.446 | 15 | −102.13500 | −0.185 | 0.0004 |
| VASP | r2scan+rvv10 (spin) | 500 | C4O8 | 14.733 | 6 | −102.00402 |  | 0.3249 |
| VASP | r2scan+rvv10 | 600 | C4O8 | 13.441 | 4 | −102.13432 | −0.038 | 0.0099 |
| VASP | r2scan+rvv10 | 600 | C4O8 | 13.441 | 15 | −102.13514 | −0.208 | 0.0097 |
| VASP | r2scan+rvv10 (spin) | 500 | C2O4 | 14.759 | 18 | −50.96311 |  | 0.3321 |
| VASP | r2scan+rvv10 | 600 | C2O4 | 13.429 | 15 | −51.01568 | −0.078 | 0.0307 |
| VASP | r2scan+rvv10 | 600 | C2O4 | 13.429 | 60 | −51.01582 | −0.233 | 0.0301 |
| VASP | r2scan+rvv10 (spin) | 500 | Sr4C4O12 | 12.900 | 10 | −236.97039 |  | 0.2003 |
| VASP | r2scan+rvv10 | 600 | Sr4C4O12 | 12.672 | 8 | −237.03718 | 0.018 | 0.0064 |
| VASP | r2scan+rvv10 | 600 | Sr4C4O12 | 12.672 | 24 | −237.03838 | −0.061 | 0.0082 |
| VASP | r2scan+rvv10 (spin) | 500 | Sn12O24 | 12.013 | 6 | −499.65001 |  | 0.0406 |
| VASP | r2scan+rvv10 | 600 | Sn12O24 | 11.934 | 6 | −499.66321 | 0.078 | 0.0116 |
| VASP | r2scan+rvv10 | 600 | Sn12O24 | 11.934 | 18 | −499.67825 | 0.075 | 0.0100 |
